# More states and competing phases in DFT: Ce2CuSi3S9F

DFT here is VASP in r²SCAN+rVV10.

S41, as DFT relaxed it:
P1; a 5.640, b 5.773, c 11.834, α 99.2, β 93.0, γ 115.5
Ce 0.123 0.445 0.640
Ce 0.213 0.609 0.067
Si 0.447 0.063 0.851
Si 0.358 0.041 0.447
Si 0.851 0.040 0.272
Cu 0.912 0.779 0.858
S 0.760 0.724 0.137
S 0.596 0.391 0.560
S 0.129 0.408 0.268
S 0.146 0.968 0.711
S 0.840 0.356 0.848
S 0.947 0.957 0.440
S 0.469 0.051 0.279
S 0.266 0.105 0.000
S 0.488 0.712 0.848
F 0.370 0.799 0.497
Ce has 8 S/F at 2.79–3.12 Å; Cu has 4 S at 2.24–2.40 Å; Si has 4 S/F at 1.63–2.21 Å.

The relaxation of S41 on the coarser k-mesh, printed by the script:
step   energy/eV  volume/Å³  force/(eV/Å)  pressure/GPa  cycles
   1  -193.71976    335.499        0.3258         0.854       5
   2  -193.71975    335.499         0.327         0.846       5
   3  -193.72161    342.241        0.3226        -0.018      23
   4   -193.7425    341.568        0.1295        -0.271      18
   5  -193.74632    338.736        0.0776         0.304      16
   6  -193.74892    340.205        0.0137         0.052      16

VASP's OSZICAR for S41, on the final 5×5×2 k-mesh:
       N       E                     dE             d eps       ncg     rms          rms(c)
DAV:   1    -0.193748742448E+03   -0.19375E+03   -0.58665E-05 11980   0.333E-02    0.879E-03
DAV:   2    -0.193748742642E+03   -0.19429E-06   -0.20797E-06  7590   0.871E-03    0.787E-03
DAV:   3    -0.193748743047E+03   -0.40454E-06   -0.87352E-07  7360   0.112E-02    0.622E-03
DAV:   4    -0.193748743416E+03   -0.36859E-06   -0.83705E-07  6420   0.558E-03    0.612E-03
DAV:   5    -0.193748743434E+03   -0.18536E-07   -0.42538E-07  5890   0.580E-03
   1 F= -.19374874E+03 E0= -.19374874E+03  d E =-.217171E-34  mag=     2.0000

S220, as DFT relaxed it:
P1; a 6.091, b 7.078, c 8.714, α 110.5, β 100.7, γ 102.3
Ce 0.579 0.181 0.594
Ce 0.173 0.272 0.967
Si 0.355 0.670 0.746
Si 0.554 0.563 0.402
Si 0.739 0.742 0.109
Cu 0.984 0.296 0.334
S 0.384 0.734 0.011
S 0.787 0.823 0.380
S 0.263 0.919 0.707
S 0.132 0.350 0.623
S 0.218 0.574 0.308
S 0.733 0.429 0.974
S 0.001 0.996 0.126
S 0.588 0.263 0.283
S 0.673 0.637 0.675
F 0.829 0.081 0.751
Ce has 5 or 7 S/F at 2.25–3.21 Å (uncounted ones from 3.22); Cu has 4 S at 2.28–2.37 Å; Si has 4 S at 2.07–2.19 Å.

The relaxation of S220 on the coarser k-mesh, printed by the script:
step   energy/eV  volume/Å³  force/(eV/Å)  pressure/GPa  cycles
   1  -193.67657    324.721        0.2415         0.953      40
   2  -193.68734     331.25        0.2355         0.004      37
   3   -193.7089    329.646        0.0356        -0.021      30
   4  -193.71039    329.516        0.0114         0.026      20

VASP's OSZICAR for S220, on the final 4×4×3 k-mesh:
DAV:  40    -0.193696700506E+03   -0.84898E-03   -0.16844E-04 12072   0.128E-01    0.306E+00
DAV:  41    -0.193697864757E+03   -0.11643E-02   -0.14114E-04 11160   0.893E-02    0.304E+00
DAV:  42    -0.193703069984E+03   -0.52052E-02   -0.46570E-03 13392   0.428E-01    0.269E+00
DAV:  43    -0.193707667248E+03   -0.45973E-02   -0.18025E-02 14024   0.113E+00    0.173E+00
DAV:  44    -0.193710053667E+03   -0.23864E-02   -0.68075E-03 13888   0.505E-01    0.132E+00
DAV:  45    -0.193710625778E+03   -0.57211E-03   -0.18691E-03 14656   0.281E-01    0.131E+00
DAV:  46    -0.193711250400E+03   -0.62462E-03   -0.17938E-03 14680   0.363E-01    0.114E+00
DAV:  47    -0.193711520423E+03   -0.27002E-03   -0.30477E-03 12608   0.444E-01    0.103E+00
DAV:  48    -0.193711469105E+03    0.51318E-04   -0.17740E-03 13096   0.289E-01    0.102E+00
DAV:  49    -0.193711664575E+03   -0.19547E-03   -0.25930E-04 11920   0.138E-01    0.981E-01
DAV:  50    -0.193711715702E+03   -0.51127E-04   -0.20752E-05  8112   0.345E-02    0.986E-01
DAV:  51    -0.193711997964E+03   -0.28226E-03   -0.58423E-05  9440   0.511E-02    0.949E-01
DAV:  52    -0.193701096586E+03    0.10901E-01   -0.18603E-02 14176   0.138E+00    0.133E+00
DAV:  53    -0.193704738288E+03   -0.36417E-02   -0.69801E-03 13400   0.631E-01    0.776E-01
DAV:  54    -0.193706576270E+03   -0.18380E-02   -0.32248E-03 14120   0.355E-01    0.640E-01
DAV:  55    -0.193707855540E+03   -0.12793E-02   -0.73480E-03 13600   0.635E-01    0.436E-01
DAV:  56    -0.193707670013E+03    0.18553E-03   -0.28598E-03 14248   0.342E-01    0.382E-01
DAV:  57    -0.193707961969E+03   -0.29196E-03   -0.74618E-04 13352   0.168E-01    0.278E-01
DAV:  58    -0.193708398012E+03   -0.43604E-03   -0.78250E-04 13080   0.248E-01    0.141E-01
DAV:  59    -0.193708695061E+03   -0.29705E-03   -0.65611E-04 13352   0.185E-01    0.115E-01
DAV:  60    -0.193708860892E+03   -0.16583E-03   -0.20409E-04 12328   0.104E-01    0.115E-01
DAV:  61    -0.193709038909E+03   -0.17802E-03   -0.80742E-05  9784   0.684E-02    0.904E-02
DAV:  62    -0.193709164875E+03   -0.12597E-03   -0.62107E-05 10312   0.484E-02    0.817E-02
DAV:  63    -0.193709227400E+03   -0.62524E-04   -0.15333E-05  9216   0.303E-02    0.780E-02
DAV:  64    -0.193709337806E+03   -0.11041E-03   -0.24214E-05  9184   0.404E-02    0.719E-02
DAV:  65    -0.193709557523E+03   -0.21972E-03   -0.14393E-04 11576   0.888E-02    0.638E-02
DAV:  66    -0.193709724552E+03   -0.16703E-03   -0.75730E-05 10520   0.614E-02    0.585E-02
DAV:  67    -0.193709875111E+03   -0.15056E-03   -0.53213E-05 10680   0.592E-02    0.574E-02
DAV:  68    -0.193709931182E+03   -0.56071E-04   -0.18970E-05  8864   0.267E-02    0.580E-02
DAV:  69    -0.193710001132E+03   -0.69950E-04   -0.10621E-05  7800   0.283E-02    0.575E-02
DAV:  70    -0.193710274141E+03   -0.27301E-03   -0.17653E-04 12184   0.112E-01    0.551E-02
DAV:  71    -0.193710558289E+03   -0.28415E-03   -0.20541E-04 11616   0.117E-01    0.512E-02
DAV:  72    -0.193710945615E+03   -0.38733E-03   -0.41239E-04 12592   0.174E-01    0.510E-02
DAV:  73    -0.193711092725E+03   -0.14711E-03   -0.11720E-04  9968   0.610E-02    0.496E-02
DAV:  74    -0.193711200167E+03   -0.10744E-03   -0.29490E-05  9768   0.462E-02    0.480E-02
DAV:  75    -0.193711518024E+03   -0.31786E-03   -0.34026E-04 12704   0.159E-01    0.461E-02
DAV:  76    -0.193711873723E+03   -0.35570E-03   -0.54064E-04 12968   0.192E-01    0.487E-02
DAV:  77    -0.193711977668E+03   -0.10394E-03   -0.10566E-04  9504   0.472E-02    0.451E-02
DAV:  78    -0.193712062762E+03   -0.85094E-04   -0.21438E-05  9648   0.411E-02    0.439E-02
DAV:  79    -0.193712194766E+03   -0.13200E-03   -0.52920E-05  9632   0.609E-02    0.428E-02
DAV:  80    -0.193712242204E+03   -0.47438E-04   -0.22088E-05  9112   0.282E-02    0.419E-02
DAV:  81    -0.193712262040E+03   -0.19836E-04   -0.23786E-06  4992   0.139E-02    0.421E-02
DAV:  82    -0.193712395618E+03   -0.13358E-03   -0.62212E-05  9728   0.704E-02    0.413E-02
DAV:  83    -0.193712461784E+03   -0.66166E-04   -0.24588E-05  9432   0.330E-02    0.417E-02
DAV:  84    -0.193712496151E+03   -0.34367E-04   -0.78727E-06  6872   0.225E-02    0.417E-02
DAV:  85    -0.193712552910E+03   -0.56760E-04   -0.12452E-05  8144   0.274E-02    0.412E-02
DAV:  86    -0.193712690098E+03   -0.13719E-03   -0.52324E-05  9520   0.630E-02    0.406E-02
DAV:  87    -0.193712738574E+03   -0.48476E-04   -0.24186E-05  9640   0.309E-02    0.397E-02
DAV:  88    -0.193712731968E+03    0.66066E-05   -0.23040E-06  4964   0.130E-02    0.398E-02
DAV:  89    -0.193712724165E+03    0.78032E-05   -0.93368E-07  4560   0.846E-03    0.400E-02
DAV:  90    -0.193712716577E+03    0.75873E-05   -0.50248E-07  4556   0.654E-03    0.402E-02
DAV:  91    -0.193712767604E+03   -0.51027E-04   -0.70619E-06  6580   0.259E-02    0.401E-02
DAV:  92    -0.193712724803E+03    0.42801E-04   -0.38516E-06  5644   0.211E-02    0.399E-02
DAV:  93    -0.193712677072E+03    0.47731E-04   -0.61544E-06  6956   0.210E-02    0.401E-02
DAV:  94    -0.193712681903E+03   -0.48311E-05   -0.10756E-06  5436   0.734E-03    0.401E-02
DAV:  95    -0.193712666684E+03    0.15219E-04   -0.52942E-07  4488   0.915E-03    0.404E-02
DAV:  96    -0.193712679596E+03   -0.12912E-04   -0.34460E-07  4460   0.834E-03    0.401E-02
DAV:  97    -0.193712783858E+03   -0.10426E-03   -0.35721E-05  8384   0.519E-02    0.476E-02
DAV:  98    -0.193712782315E+03    0.15430E-05   -0.48435E-06  5996   0.136E-02
   1 F= -.19371278E+03 E0= -.19371278E+03  d E =-.108625E-22  mag=     2.0000

S703, as DFT relaxed it:
P1; a 6.076, b 6.995, c 8.536, α 110.2, β 98.6, γ 101.5
Ce 0.093 0.443 0.504
Ce 0.787 0.721 0.961
Si 0.591 0.112 0.765
Si 0.818 0.865 0.434
Si 0.420 0.397 0.129
Cu 0.361 0.053 0.355
S 0.722 0.327 0.033
S 0.583 0.569 0.404
S 0.416 0.834 0.779
S 0.453 0.282 0.637
S 0.095 0.761 0.349
S 0.306 0.573 0.004
S 0.177 0.159 0.161
S 0.709 0.031 0.289
S 0.918 0.077 0.700
F 0.927 0.597 0.723
Ce has 6 or 7 S/F at 2.28–3.26 Å (uncounted ones from 3.34); Cu has 4 S at 2.27–2.32 Å; Si has 4 S at 2.04–2.19 Å.

The relaxation of S703 on the coarser k-mesh, printed by the script:
step   energy/eV  volume/Å³  force/(eV/Å)  pressure/GPa  cycles
   1  -193.56831    318.005        0.2545         0.895      75
   2  -193.58932    324.395        0.2428        -0.141      69
   3  -193.60898    324.225        0.0271        -0.272      29
   4  -193.60936    324.247        0.0114        -0.261      14

VASP's OSZICAR for S703, on the final 4×4×3 k-mesh:
       N       E                     dE             d eps       ncg     rms          rms(c)
DAV:   1    -0.193610629749E+03   -0.19361E+03   -0.40887E-05 11572   0.329E-02    0.113E-02
DAV:   2    -0.193610629739E+03    0.96643E-08   -0.25356E-06  6564   0.112E-02    0.957E-03
DAV:   3    -0.193610629781E+03   -0.41925E-07   -0.14041E-06  5840   0.200E-02    0.633E-03
DAV:   4    -0.193610630171E+03   -0.39007E-06   -0.21299E-06  5620   0.698E-03    0.655E-03
DAV:   5    -0.193610630143E+03    0.28242E-07   -0.99302E-07  4936   0.121E-02
   1 F= -.19361063E+03 E0= -.19361063E+03  d E =-.162371E-12  mag=     2.0000

Further known sources of error: the choice of spin order or orbital filling.
